# Tests for magnetic moments: BeXe5Cl12

The nominal charges in BeXe5Cl12 are Be +2, Xe +2 and Cl -1.

Our DFT code, spin-polarised r²SCAN, polymorph S14, seeded moments: parallel (some lines and columns)
Crystal: 36 atoms, lattice volume = 1285.493 Å³
Starting moments: Σ|m| = 36 μB on 36 of 36 sites
SCF iter   1: F=-80335.311739 eV  dr2=1.50e1  M=0.000 μB ∫|m|=2.586 μB
SCF iter   2: F=-80338.239470 eV  dr2=6.76e0  M=0.000 μB ∫|m|=1.941 μB
SCF iter   9: F=-80340.245673 eV  dr2=1.10e-5  M=0.000 μB ∫|m|=0.099 μB
SCF iter  17: F=-80340.246040 eV  dr2=2.03e-11  M=0.000 μB ∫|m|=0.000 μB
SCF converged after 17 iterations
Magnetization: 0.0000 μB (126.0000 up, 126.0000 down)
Absolute magnetization: 0.0001 μB (∫|ρ↑−ρ↓|, with the PAW one-centre terms)
E sigma→0 (E₀):  -80340.246040 eV

Our DFT code, spin-polarised r²SCAN, polymorph S14, seeded moments: opposed 1 (some lines and columns)
Crystal: 36 atoms, lattice volume = 1285.493 Å³
Starting moments: Σ|m| = 36 μB on 36 of 36 sites
SCF iter   1: F=-80334.648155 eV  dr2=1.50e1  M=0.000 μB ∫|m|=4.486 μB
SCF iter   2: F=-80337.783497 eV  dr2=6.83e0  M=0.000 μB ∫|m|=3.627 μB
SCF iter  10: F=-80340.245829 eV  dr2=8.57e-6  M=0.000 μB ∫|m|=0.068 μB
SCF iter  18: F=-80340.246040 eV  dr2=1.24e-11  M=0.000 μB ∫|m|=0.000 μB
SCF converged after 18 iterations
Magnetization: 0.0000 μB (126.0000 up, 126.0000 down)
Absolute magnetization: 0.0001 μB (∫|ρ↑−ρ↓|, with the PAW one-centre terms)
E sigma→0 (E₀):  -80340.246040 eV

Our DFT code, spin-polarised r²SCAN, polymorph S14, seeded moments: opposed 2 (some lines and columns)
Crystal: 36 atoms, lattice volume = 1285.493 Å³
Starting moments: Σ|m| = 36 μB on 36 of 36 sites
SCF iter   1: F=-80334.725837 eV  dr2=1.51e1  M=0.000 μB ∫|m|=3.841 μB
SCF iter   2: F=-80337.886700 eV  dr2=6.84e0  M=0.000 μB ∫|m|=3.028 μB
SCF iter  10: F=-80340.245782 eV  dr2=7.42e-6  M=0.000 μB ∫|m|=0.059 μB
SCF iter  18: F=-80340.246040 eV  dr2=7.68e-12  M=0.000 μB ∫|m|=0.000 μB
SCF converged after 18 iterations
Magnetization: 0.0000 μB (126.0000 up, 126.0000 down)
Absolute magnetization: 0.0001 μB (∫|ρ↑−ρ↓|, with the PAW one-centre terms)
E sigma→0 (E₀):  -80340.246040 eV

Our DFT code, spin-polarised r²SCAN, polymorph S199, seeded moments: parallel (some lines and columns)
Crystal: 36 atoms, lattice volume = 1302.993 Å³
Starting moments: Σ|m| = 36 μB on 36 of 36 sites
SCF iter   1: F=-80335.238576 eV  dr2=1.52e1  M=0.000 μB ∫|m|=2.599 μB
SCF iter   2: F=-80338.069831 eV  dr2=6.93e0  M=0.000 μB ∫|m|=1.944 μB
SCF iter   9: F=-80340.118063 eV  dr2=1.10e-5  M=0.000 μB ∫|m|=0.099 μB
SCF iter  17: F=-80340.118432 eV  dr2=1.79e-11  M=0.000 μB ∫|m|=0.000 μB
SCF converged after 17 iterations
Magnetization: 0.0000 μB (126.0000 up, 126.0000 down)
Absolute magnetization: 0.0001 μB (∫|ρ↑−ρ↓|, with the PAW one-centre terms)
E sigma→0 (E₀):  -80340.118432 eV

Our DFT code, spin-polarised r²SCAN, polymorph S199, seeded moments: opposed 1 (some lines and columns)
Crystal: 36 atoms, lattice volume = 1302.993 Å³
Starting moments: Σ|m| = 36 μB on 36 of 36 sites
SCF iter   1: F=-80334.580598 eV  dr2=1.51e1  M=0.000 μB ∫|m|=4.863 μB
SCF iter   2: F=-80337.565913 eV  dr2=6.99e0  M=0.000 μB ∫|m|=3.928 μB
SCF iter  10: F=-80340.118191 eV  dr2=2.02e-5  M=0.000 μB ∫|m|=0.074 μB
SCF iter  18: F=-80340.118432 eV  dr2=1.13e-11  M=0.000 μB ∫|m|=0.000 μB
SCF converged after 18 iterations
Magnetization: 0.0000 μB (126.0000 up, 126.0000 down)
Absolute magnetization: 0.0001 μB (∫|ρ↑−ρ↓|, with the PAW one-centre terms)
E sigma→0 (E₀):  -80340.118432 eV

Our DFT code, spin-polarised r²SCAN, polymorph S199, seeded moments: opposed 2 (some lines and columns)
Crystal: 36 atoms, lattice volume = 1302.993 Å³
Starting moments: Σ|m| = 36 μB on 36 of 36 sites
SCF iter   1: F=-80334.750777 eV  dr2=1.52e1  M=0.000 μB ∫|m|=3.618 μB
SCF iter   2: F=-80337.823111 eV  dr2=6.93e0  M=0.000 μB ∫|m|=2.825 μB
SCF iter  10: F=-80340.118242 eV  dr2=3.79e-6  M=0.000 μB ∫|m|=0.047 μB
SCF iter  18: F=-80340.118432 eV  dr2=6.46e-12  M=0.000 μB ∫|m|=0.000 μB
SCF converged after 18 iterations
Magnetization: 0.0000 μB (126.0000 up, 126.0000 down)
Absolute magnetization: 0.0000 μB (∫|ρ↑−ρ↓|, with the PAW one-centre terms)
E sigma→0 (E₀):  -80340.118432 eV

Our DFT code, spin-polarised r²SCAN, polymorph S2, seeded moments: parallel (some lines and columns)
Crystal: 36 atoms, lattice volume = 1275.557 Å³
Starting moments: Σ|m| = 36 μB on 36 of 36 sites
SCF iter   1: F=-80335.624172 eV  dr2=1.46e1  M=0.000 μB ∫|m|=2.577 μB
SCF iter   2: F=-80338.347729 eV  dr2=6.69e0  M=0.000 μB ∫|m|=1.925 μB
SCF iter   9: F=-80340.300472 eV  dr2=9.89e-6  M=0.000 μB ∫|m|=0.098 μB
SCF iter  17: F=-80340.300836 eV  dr2=1.53e-11  M=0.000 μB ∫|m|=0.000 μB
SCF converged after 17 iterations
Magnetization: 0.0000 μB (126.0000 up, 126.0000 down)
Absolute magnetization: 0.0001 μB (∫|ρ↑−ρ↓|, with the PAW one-centre terms)
E sigma→0 (E₀):  -80340.300836 eV

Our DFT code, spin-polarised r²SCAN, polymorph S2, seeded moments: opposed 1 (some lines and columns)
Crystal: 36 atoms, lattice volume = 1275.557 Å³
Starting moments: Σ|m| = 36 μB on 36 of 36 sites
SCF iter   1: F=-80334.977011 eV  dr2=1.45e1  M=0.000 μB ∫|m|=4.729 μB
SCF iter   2: F=-80337.864479 eV  dr2=6.75e0  M=0.000 μB ∫|m|=3.806 μB
SCF iter  10: F=-80340.300545 eV  dr2=1.23e-5  M=0.000 μB ∫|m|=0.078 μB
SCF iter  18: F=-80340.300836 eV  dr2=1.27e-11  M=0.000 μB ∫|m|=0.000 μB
SCF converged after 18 iterations
Magnetization: 0.0000 μB (126.0000 up, 126.0000 down)
Absolute magnetization: 0.0001 μB (∫|ρ↑−ρ↓|, with the PAW one-centre terms)
E sigma→0 (E₀):  -80340.300836 eV

Our DFT code, spin-polarised r²SCAN, polymorph S2, seeded moments: opposed 2 (some lines and columns)
Crystal: 36 atoms, lattice volume = 1275.557 Å³
Starting moments: Σ|m| = 36 μB on 36 of 36 sites
SCF iter   1: F=-80335.037402 eV  dr2=1.47e1  M=0.000 μB ∫|m|=4.123 μB
SCF iter   2: F=-80337.981444 eV  dr2=6.74e0  M=0.000 μB ∫|m|=3.281 μB
SCF iter  10: F=-80340.300619 eV  dr2=5.50e-6  M=0.000 μB ∫|m|=0.063 μB
SCF iter  18: F=-80340.300836 eV  dr2=1.24e-11  M=0.000 μB ∫|m|=0.000 μB
SCF converged after 18 iterations
Magnetization: 0.0000 μB (126.0000 up, 126.0000 down)
Absolute magnetization: 0.0001 μB (∫|ρ↑−ρ↓|, with the PAW one-centre terms)
E sigma→0 (E₀):  -80340.300836 eV

Our DFT code, spin-polarised r²SCAN, polymorph S305, seeded moments: parallel (some lines and columns)
Crystal: 36 atoms, lattice volume = 1324.728 Å³
Starting moments: Σ|m| = 36 μB on 36 of 36 sites
SCF iter   1: F=-80335.290204 eV  dr2=1.52e1  M=0.000 μB ∫|m|=2.601 μB
SCF iter   2: F=-80338.106946 eV  dr2=6.93e0  M=0.000 μB ∫|m|=1.947 μB
SCF iter   9: F=-80340.152727 eV  dr2=1.44e-5  M=0.000 μB ∫|m|=0.100 μB
SCF iter  17: F=-80340.153096 eV  dr2=2.18e-11  M=0.000 μB ∫|m|=0.000 μB
SCF converged after 17 iterations
Magnetization: 0.0000 μB (126.0000 up, 126.0000 down)
Absolute magnetization: 0.0001 μB (∫|ρ↑−ρ↓|, with the PAW one-centre terms)
E sigma→0 (E₀):  -80340.153096 eV

Our DFT code, spin-polarised r²SCAN, polymorph S305, seeded moments: opposed 1 (some lines and columns)
Crystal: 36 atoms, lattice volume = 1324.728 Å³
Starting moments: Σ|m| = 36 μB on 36 of 36 sites
SCF iter   1: F=-80334.626953 eV  dr2=1.51e1  M=0.000 μB ∫|m|=4.878 μB
SCF iter   2: F=-80337.598286 eV  dr2=6.99e0  M=0.000 μB ∫|m|=3.946 μB
SCF iter  10: F=-80340.152809 eV  dr2=2.95e-5  M=0.000 μB ∫|m|=0.079 μB
SCF iter  18: F=-80340.153096 eV  dr2=7.25e-12  M=0.000 μB ∫|m|=0.000 μB
SCF converged after 18 iterations
Magnetization: 0.0000 μB (126.0000 up, 126.0000 down)
Absolute magnetization: 0.0001 μB (∫|ρ↑−ρ↓|, with the PAW one-centre terms)
E sigma→0 (E₀):  -80340.153096 eV

Our DFT code, spin-polarised r²SCAN, polymorph S305, seeded moments: opposed 2 (some lines and columns)
Crystal: 36 atoms, lattice volume = 1324.728 Å³
Starting moments: Σ|m| = 36 μB on 36 of 36 sites
SCF iter   1: F=-80334.800812 eV  dr2=1.52e1  M=0.000 μB ∫|m|=3.938 μB
SCF iter   2: F=-80337.803019 eV  dr2=6.96e0  M=0.000 μB ∫|m|=3.103 μB
SCF iter  10: F=-80340.152879 eV  dr2=1.06e-5  M=0.000 μB ∫|m|=0.058 μB
SCF iter  18: F=-80340.153096 eV  dr2=1.31e-11  M=0.000 μB ∫|m|=0.000 μB
SCF converged after 18 iterations
Magnetization: 0.0000 μB (126.0000 up, 126.0000 down)
Absolute magnetization: 0.0001 μB (∫|ρ↑−ρ↓|, with the PAW one-centre terms)
E sigma→0 (E₀):  -80340.153096 eV

Our DFT code, spin-polarised r²SCAN, polymorph F1 (state F1-1), seeded moments: parallel (some lines and columns)
Crystal: 36 atoms, lattice volume = 1274.285 Å³
Starting moments: Σ|m| = 36 μB on 36 of 36 sites
SCF iter   1: F=-80335.481087 eV  dr2=1.50e1  M=0.000 μB ∫|m|=2.588 μB
SCF iter   2: F=-80338.234833 eV  dr2=6.90e0  M=0.000 μB ∫|m|=1.930 μB
SCF iter   9: F=-80340.268963 eV  dr2=1.01e-5  M=0.000 μB ∫|m|=0.098 μB
SCF iter  17: F=-80340.269329 eV  dr2=1.93e-11  M=0.000 μB ∫|m|=0.000 μB
SCF converged after 17 iterations
Magnetization: 0.0000 μB (126.0000 up, 126.0000 down)
Absolute magnetization: 0.0001 μB (∫|ρ↑−ρ↓|, with the PAW one-centre terms)
E sigma→0 (E₀):  -80340.269329 eV

Our DFT code, spin-polarised r²SCAN, polymorph F1 (state F1-1), seeded moments: opposed 1 (some lines and columns)
Crystal: 36 atoms, lattice volume = 1274.285 Å³
Starting moments: Σ|m| = 36 μB on 36 of 36 sites
SCF iter   1: F=-80334.824431 eV  dr2=1.49e1  M=0.000 μB ∫|m|=4.887 μB
SCF iter   2: F=-80337.714281 eV  dr2=6.98e0  M=0.000 μB ∫|m|=3.947 μB
SCF iter  10: F=-80340.269113 eV  dr2=1.98e-5  M=0.000 μB ∫|m|=0.071 μB
SCF iter  18: F=-80340.269329 eV  dr2=1.38e-11  M=0.000 μB ∫|m|=0.000 μB
SCF converged after 18 iterations
Magnetization: 0.0000 μB (126.0000 up, 126.0000 down)
Absolute magnetization: 0.0001 μB (∫|ρ↑−ρ↓|, with the PAW one-centre terms)
E sigma→0 (E₀):  -80340.269329 eV

Our DFT code, spin-polarised r²SCAN, polymorph F1 (state F1-1), seeded moments: opposed 2 (some lines and columns)
Crystal: 36 atoms, lattice volume = 1274.285 Å³
Starting moments: Σ|m| = 36 μB on 36 of 36 sites
SCF iter   1: F=-80334.962542 eV  dr2=1.50e1  M=0.000 μB ∫|m|=3.987 μB
SCF iter   2: F=-80337.914594 eV  dr2=6.93e0  M=0.000 μB ∫|m|=3.148 μB
SCF iter  10: F=-80340.269143 eV  dr2=7.06e-6  M=0.000 μB ∫|m|=0.054 μB
SCF iter  18: F=-80340.269329 eV  dr2=9.61e-12  M=0.000 μB ∫|m|=0.000 μB
SCF converged after 18 iterations
Magnetization: 0.0000 μB (126.0000 up, 126.0000 down)
Absolute magnetization: 0.0001 μB (∫|ρ↑−ρ↓|, with the PAW one-centre terms)
E sigma→0 (E₀):  -80340.269329 eV

Our DFT code, spin-polarised r²SCAN, polymorph S17, seeded moments: parallel (some lines and columns)
Crystal: 36 atoms, lattice volume = 1279.539 Å³
Starting moments: Σ|m| = 36 μB on 36 of 36 sites
SCF iter   1: F=-80335.484569 eV  dr2=1.47e1  M=0.000 μB ∫|m|=2.580 μB
SCF iter   2: F=-80338.283716 eV  dr2=6.69e0  M=0.000 μB ∫|m|=1.931 μB
SCF iter   9: F=-80340.249133 eV  dr2=1.04e-5  M=0.000 μB ∫|m|=0.098 μB
SCF iter  17: F=-80340.249498 eV  dr2=1.41e-11  M=0.000 μB ∫|m|=0.000 μB
SCF converged after 17 iterations
Magnetization: 0.0000 μB (126.0000 up, 126.0000 down)
Absolute magnetization: 0.0000 μB (∫|ρ↑−ρ↓|, with the PAW one-centre terms)
E sigma→0 (E₀):  -80340.249498 eV

Our DFT code, spin-polarised r²SCAN, polymorph S17, seeded moments: opposed 1 (some lines and columns)
Crystal: 36 atoms, lattice volume = 1279.539 Å³
Starting moments: Σ|m| = 36 μB on 36 of 36 sites
SCF iter   1: F=-80334.835227 eV  dr2=1.46e1  M=0.000 μB ∫|m|=4.717 μB
SCF iter   2: F=-80337.789404 eV  dr2=6.77e0  M=0.000 μB ∫|m|=3.792 μB
SCF iter  10: F=-80340.249242 eV  dr2=1.20e-5  M=0.000 μB ∫|m|=0.073 μB
SCF iter  18: F=-80340.249498 eV  dr2=1.74e-11  M=0.000 μB ∫|m|=0.000 μB
SCF converged after 18 iterations
Magnetization: 0.0000 μB (126.0000 up, 126.0000 down)
Absolute magnetization: 0.0001 μB (∫|ρ↑−ρ↓|, with the PAW one-centre terms)
E sigma→0 (E₀):  -80340.249498 eV

Our DFT code, spin-polarised r²SCAN, polymorph S17, seeded moments: opposed 2 (some lines and columns)
Crystal: 36 atoms, lattice volume = 1279.539 Å³
Starting moments: Σ|m| = 36 μB on 36 of 36 sites
SCF iter   1: F=-80334.907522 eV  dr2=1.48e1  M=0.000 μB ∫|m|=3.916 μB
SCF iter   2: F=-80337.926742 eV  dr2=6.76e0  M=0.000 μB ∫|m|=3.094 μB
SCF iter  10: F=-80340.249290 eV  dr2=4.01e-6  M=0.000 μB ∫|m|=0.054 μB
SCF iter  18: F=-80340.249498 eV  dr2=1.33e-11  M=0.000 μB ∫|m|=0.000 μB
SCF converged after 18 iterations
Magnetization: 0.0000 μB (126.0000 up, 126.0000 down)
Absolute magnetization: 0.0001 μB (∫|ρ↑−ρ↓|, with the PAW one-centre terms)
E sigma→0 (E₀):  -80340.249498 eV

Our DFT code, spin-polarised r²SCAN, polymorph S322, seeded moments: parallel (some lines and columns)
Crystal: 36 atoms, lattice volume = 1311.611 Å³
Starting moments: Σ|m| = 36 μB on 36 of 36 sites
SCF iter   1: F=-80335.118875 eV  dr2=1.53e1  M=0.000 μB ∫|m|=2.601 μB
SCF iter   2: F=-80338.021959 eV  dr2=6.95e0  M=0.000 μB ∫|m|=1.946 μB
SCF iter   9: F=-80340.094863 eV  dr2=1.14e-5  M=0.000 μB ∫|m|=0.100 μB
SCF iter  17: F=-80340.095233 eV  dr2=2.11e-11  M=0.000 μB ∫|m|=0.000 μB
SCF converged after 17 iterations
Magnetization: 0.0000 μB (126.0000 up, 126.0000 down)
Absolute magnetization: 0.0001 μB (∫|ρ↑−ρ↓|, with the PAW one-centre terms)
E sigma→0 (E₀):  -80340.095233 eV

Our DFT code, spin-polarised r²SCAN, polymorph S322, seeded moments: opposed 1 (some lines and columns)
Crystal: 36 atoms, lattice volume = 1311.611 Å³
Starting moments: Σ|m| = 36 μB on 36 of 36 sites
SCF iter   1: F=-80334.470819 eV  dr2=1.52e1  M=0.000 μB ∫|m|=4.871 μB
SCF iter   2: F=-80337.521252 eV  dr2=7.01e0  M=0.000 μB ∫|m|=3.932 μB
SCF iter  10: F=-80340.094958 eV  dr2=2.37e-5  M=0.000 μB ∫|m|=0.077 μB
SCF iter  18: F=-80340.095233 eV  dr2=5.61e-12  M=0.000 μB ∫|m|=0.000 μB
SCF converged after 18 iterations
Magnetization: 0.0000 μB (126.0000 up, 126.0000 down)
Absolute magnetization: 0.0001 μB (∫|ρ↑−ρ↓|, with the PAW one-centre terms)
E sigma→0 (E₀):  -80340.095233 eV

Our DFT code, spin-polarised r²SCAN, polymorph S322, seeded moments: opposed 2 (some lines and columns)
Crystal: 36 atoms, lattice volume = 1311.611 Å³
Starting moments: Σ|m| = 36 μB on 36 of 36 sites
SCF iter   1: F=-80334.588223 eV  dr2=1.54e1  M=0.000 μB ∫|m|=3.792 μB
SCF iter   2: F=-80337.734942 eV  dr2=6.97e0  M=0.000 μB ∫|m|=2.986 μB
SCF iter  10: F=-80340.095028 eV  dr2=5.52e-6  M=0.000 μB ∫|m|=0.052 μB
SCF iter  18: F=-80340.095233 eV  dr2=1.14e-11  M=0.000 μB ∫|m|=0.000 μB
SCF converged after 18 iterations
Magnetization: 0.0000 μB (126.0000 up, 126.0000 down)
Absolute magnetization: 0.0001 μB (∫|ρ↑−ρ↓|, with the PAW one-centre terms)
E sigma→0 (E₀):  -80340.095233 eV

Our DFT code, spin-polarised r²SCAN, polymorph S4, seeded moments: parallel (some lines and columns)
Crystal: 36 atoms, lattice volume = 1273.016 Å³
Starting moments: Σ|m| = 36 μB on 36 of 36 sites
SCF iter   1: F=-80335.492394 eV  dr2=1.49e1  M=0.000 μB ∫|m|=2.586 μB
SCF iter   2: F=-80338.231079 eV  dr2=6.89e0  M=0.000 μB ∫|m|=1.928 μB
SCF iter   9: F=-80340.257140 eV  dr2=1.03e-5  M=0.000 μB ∫|m|=0.099 μB
SCF iter  17: F=-80340.257508 eV  dr2=1.76e-11  M=0.000 μB ∫|m|=0.000 μB
SCF converged after 17 iterations
Magnetization: 0.0000 μB (126.0000 up, 126.0000 down)
Absolute magnetization: 0.0001 μB (∫|ρ↑−ρ↓|, with the PAW one-centre terms)
E sigma→0 (E₀):  -80340.257508 eV

Our DFT code, spin-polarised r²SCAN, polymorph S4, seeded moments: opposed 1 (some lines and columns)
Crystal: 36 atoms, lattice volume = 1273.016 Å³
Starting moments: Σ|m| = 36 μB on 36 of 36 sites
SCF iter   1: F=-80334.818093 eV  dr2=1.48e1  M=0.000 μB ∫|m|=4.897 μB
SCF iter   2: F=-80337.728911 eV  dr2=6.95e0  M=0.000 μB ∫|m|=3.940 μB
SCF iter  10: F=-80340.257288 eV  dr2=1.83e-5  M=0.000 μB ∫|m|=0.071 μB
SCF iter  18: F=-80340.257508 eV  dr2=1.50e-11  M=0.000 μB ∫|m|=0.000 μB
SCF converged after 18 iterations
Magnetization: 0.0000 μB (126.0000 up, 126.0000 down)
Absolute magnetization: 0.0001 μB (∫|ρ↑−ρ↓|, with the PAW one-centre terms)
E sigma→0 (E₀):  -80340.257508 eV

Our DFT code, spin-polarised r²SCAN, polymorph S4, seeded moments: opposed 2 (some lines and columns)
Crystal: 36 atoms, lattice volume = 1273.016 Å³
Starting moments: Σ|m| = 36 μB on 36 of 36 sites
SCF iter   1: F=-80334.984857 eV  dr2=1.50e1  M=0.000 μB ∫|m|=3.665 μB
SCF iter   2: F=-80337.918796 eV  dr2=6.95e0  M=0.000 μB ∫|m|=2.882 μB
SCF iter  10: F=-80340.257321 eV  dr2=3.19e-6  M=0.000 μB ∫|m|=0.047 μB
SCF iter  18: F=-80340.257508 eV  dr2=9.72e-12  M=0.000 μB ∫|m|=0.000 μB
SCF converged after 18 iterations
Magnetization: 0.0000 μB (126.0000 up, 126.0000 down)
Absolute magnetization: 0.0001 μB (∫|ρ↑−ρ↓|, with the PAW one-centre terms)
E sigma→0 (E₀):  -80340.257508 eV

Our DFT code, spin-polarised r²SCAN, polymorph S5, seeded moments: parallel (some lines and columns)
Crystal: 36 atoms, lattice volume = 1288.024 Å³
Starting moments: Σ|m| = 36 μB on 36 of 36 sites
SCF iter   1: F=-80335.408554 eV  dr2=1.50e1  M=0.000 μB ∫|m|=2.585 μB
SCF iter   2: F=-80338.262151 eV  dr2=6.83e0  M=0.000 μB ∫|m|=1.931 μB
SCF iter   9: F=-80340.285450 eV  dr2=9.58e-6  M=0.000 μB ∫|m|=0.099 μB
SCF iter  17: F=-80340.285815 eV  dr2=1.77e-11  M=0.000 μB ∫|m|=0.000 μB
SCF converged after 17 iterations
Magnetization: 0.0000 μB (126.0000 up, 126.0000 down)
Absolute magnetization: 0.0000 μB (∫|ρ↑−ρ↓|, with the PAW one-centre terms)
E sigma→0 (E₀):  -80340.285815 eV

Our DFT code, spin-polarised r²SCAN, polymorph S5, seeded moments: opposed 1 (some lines and columns)
Crystal: 36 atoms, lattice volume = 1288.024 Å³
Starting moments: Σ|m| = 36 μB on 36 of 36 sites
SCF iter   1: F=-80334.725567 eV  dr2=1.49e1  M=0.000 μB ∫|m|=4.746 μB
SCF iter   2: F=-80337.781762 eV  dr2=6.89e0  M=0.000 μB ∫|m|=3.799 μB
SCF iter  10: F=-80340.285532 eV  dr2=1.42e-5  M=0.000 μB ∫|m|=0.074 μB
SCF iter  18: F=-80340.285815 eV  dr2=1.80e-11  M=0.000 μB ∫|m|=0.000 μB
SCF converged after 18 iterations
Magnetization: 0.0000 μB (126.0000 up, 126.0000 down)
Absolute magnetization: 0.0001 μB (∫|ρ↑−ρ↓|, with the PAW one-centre terms)
E sigma→0 (E₀):  -80340.285815 eV

Our DFT code, spin-polarised r²SCAN, polymorph S5, seeded moments: opposed 2 (some lines and columns)
Crystal: 36 atoms, lattice volume = 1288.024 Å³
Starting moments: Σ|m| = 36 μB on 36 of 36 sites
SCF iter   1: F=-80334.821017 eV  dr2=1.50e1  M=0.000 μB ∫|m|=4.119 μB
SCF iter   2: F=-80337.909450 eV  dr2=6.86e0  M=0.000 μB ∫|m|=3.277 μB
SCF iter  10: F=-80340.285576 eV  dr2=6.28e-6  M=0.000 μB ∫|m|=0.065 μB
SCF iter  18: F=-80340.285815 eV  dr2=1.15e-11  M=0.000 μB ∫|m|=0.000 μB
SCF converged after 18 iterations
Magnetization: 0.0000 μB (126.0000 up, 126.0000 down)
Absolute magnetization: 0.0001 μB (∫|ρ↑−ρ↓|, with the PAW one-centre terms)
E sigma→0 (E₀):  -80340.285815 eV

Our DFT code, spin-polarised r²SCAN, polymorph S6, seeded moments: parallel (some lines and columns)
Crystal: 36 atoms, lattice volume = 1282.560 Å³
Starting moments: Σ|m| = 36 μB on 36 of 36 sites
SCF iter   1: F=-80335.458869 eV  dr2=1.49e1  M=0.000 μB ∫|m|=2.586 μB
SCF iter   2: F=-80338.257622 eV  dr2=6.80e0  M=0.000 μB ∫|m|=1.940 μB
SCF iter   9: F=-80340.247984 eV  dr2=1.15e-5  M=0.000 μB ∫|m|=0.099 μB
SCF iter  17: F=-80340.248352 eV  dr2=2.00e-11  M=0.000 μB ∫|m|=0.000 μB
SCF converged after 17 iterations
Magnetization: 0.0000 μB (126.0000 up, 126.0000 down)
Absolute magnetization: 0.0001 μB (∫|ρ↑−ρ↓|, with the PAW one-centre terms)
E sigma→0 (E₀):  -80340.248352 eV

Our DFT code, spin-polarised r²SCAN, polymorph S6, seeded moments: opposed 1 (some lines and columns)
Crystal: 36 atoms, lattice volume = 1282.560 Å³
Starting moments: Σ|m| = 36 μB on 36 of 36 sites
SCF iter   1: F=-80334.785996 eV  dr2=1.48e1  M=0.000 μB ∫|m|=4.884 μB
SCF iter   2: F=-80337.732975 eV  dr2=6.89e0  M=0.000 μB ∫|m|=3.938 μB
SCF iter  10: F=-80340.248088 eV  dr2=1.86e-5  M=0.000 μB ∫|m|=0.076 μB
SCF iter  18: F=-80340.248352 eV  dr2=1.27e-11  M=0.000 μB ∫|m|=0.000 μB
SCF converged after 18 iterations
Magnetization: 0.0000 μB (126.0000 up, 126.0000 down)
Absolute magnetization: 0.0001 μB (∫|ρ↑−ρ↓|, with the PAW one-centre terms)
E sigma→0 (E₀):  -80340.248352 eV

Our DFT code, spin-polarised r²SCAN, polymorph S6, seeded moments: opposed 2 (some lines and columns)
Crystal: 36 atoms, lattice volume = 1282.560 Å³
Starting moments: Σ|m| = 36 μB on 36 of 36 sites
SCF iter   1: F=-80334.916267 eV  dr2=1.50e1  M=0.000 μB ∫|m|=3.811 μB
SCF iter   2: F=-80337.932549 eV  dr2=6.86e0  M=0.000 μB ∫|m|=2.996 μB
SCF iter  10: F=-80340.248116 eV  dr2=5.03e-6  M=0.000 μB ∫|m|=0.057 μB
SCF iter  18: F=-80340.248352 eV  dr2=6.39e-12  M=0.000 μB ∫|m|=0.000 μB
SCF converged after 18 iterations
Magnetization: 0.0000 μB (126.0000 up, 126.0000 down)
Absolute magnetization: 0.0001 μB (∫|ρ↑−ρ↓|, with the PAW one-centre terms)
E sigma→0 (E₀):  -80340.248352 eV

Our DFT code, spin-polarised r²SCAN, polymorph S61, seeded moments: parallel (some lines and columns)
Crystal: 36 atoms, lattice volume = 1294.318 Å³
Starting moments: Σ|m| = 36 μB on 36 of 36 sites
SCF iter   1: F=-80335.450628 eV  dr2=1.48e1  M=0.000 μB ∫|m|=2.591 μB
SCF iter   2: F=-80338.264811 eV  dr2=6.68e0  M=0.000 μB ∫|m|=1.943 μB
SCF iter   9: F=-80340.209593 eV  dr2=1.04e-5  M=0.000 μB ∫|m|=0.099 μB
SCF iter  17: F=-80340.209959 eV  dr2=2.41e-11  M=0.000 μB ∫|m|=0.000 μB
SCF converged after 17 iterations
Magnetization: 0.0000 μB (126.0000 up, 126.0000 down)
Absolute magnetization: 0.0001 μB (∫|ρ↑−ρ↓|, with the PAW one-centre terms)
E sigma→0 (E₀):  -80340.209959 eV

Our DFT code, spin-polarised r²SCAN, polymorph S61, seeded moments: opposed 1 (some lines and columns)
Crystal: 36 atoms, lattice volume = 1294.318 Å³
Starting moments: Σ|m| = 36 μB on 36 of 36 sites
SCF iter   1: F=-80334.785572 eV  dr2=1.47e1  M=0.000 μB ∫|m|=4.891 μB
SCF iter   2: F=-80337.726882 eV  dr2=6.78e0  M=0.000 μB ∫|m|=3.950 μB
SCF iter  10: F=-80340.209678 eV  dr2=1.73e-5  M=0.000 μB ∫|m|=0.079 μB
SCF iter  19: F=-80340.209959 eV  dr2=6.17e-12  M=0.000 μB ∫|m|=0.000 μB
SCF converged after 19 iterations
Magnetization: 0.0000 μB (126.0000 up, 126.0000 down)
Absolute magnetization: 0.0000 μB (∫|ρ↑−ρ↓|, with the PAW one-centre terms)
E sigma→0 (E₀):  -80340.209959 eV

Our DFT code, spin-polarised r²SCAN, polymorph S61, seeded moments: opposed 2 (some lines and columns)
Crystal: 36 atoms, lattice volume = 1294.318 Å³
Starting moments: Σ|m| = 36 μB on 36 of 36 sites
SCF iter   1: F=-80334.993910 eV  dr2=1.47e1  M=0.000 μB ∫|m|=3.869 μB
SCF iter   2: F=-80337.929344 eV  dr2=6.74e0  M=0.000 μB ∫|m|=3.063 μB
SCF iter  10: F=-80340.209683 eV  dr2=1.34e-5  M=0.000 μB ∫|m|=0.061 μB
SCF iter  18: F=-80340.209959 eV  dr2=8.34e-12  M=0.000 μB ∫|m|=0.000 μB
SCF converged after 18 iterations
Magnetization: 0.0000 μB (126.0000 up, 126.0000 down)
Absolute magnetization: 0.0001 μB (∫|ρ↑−ρ↓|, with the PAW one-centre terms)
E sigma→0 (E₀):  -80340.209959 eV

Our DFT code, spin-polarised r²SCAN, polymorph S7, seeded moments: parallel (some lines and columns)
Crystal: 36 atoms, lattice volume = 1283.354 Å³
Starting moments: Σ|m| = 36 μB on 36 of 36 sites
SCF iter   1: F=-80335.652647 eV  dr2=1.46e1  M=0.000 μB ∫|m|=2.580 μB
SCF iter   2: F=-80338.300307 eV  dr2=6.76e0  M=0.000 μB ∫|m|=1.922 μB
SCF iter   9: F=-80340.281917 eV  dr2=1.15e-5  M=0.000 μB ∫|m|=0.098 μB
SCF iter  17: F=-80340.282281 eV  dr2=2.03e-11  M=0.000 μB ∫|m|=0.000 μB
SCF converged after 17 iterations
Magnetization: 0.0000 μB (126.0000 up, 126.0000 down)
Absolute magnetization: 0.0001 μB (∫|ρ↑−ρ↓|, with the PAW one-centre terms)
E sigma→0 (E₀):  -80340.282281 eV

Our DFT code, spin-polarised r²SCAN, polymorph S7, seeded moments: opposed 1 (some lines and columns)
Crystal: 36 atoms, lattice volume = 1283.354 Å³
Starting moments: Σ|m| = 36 μB on 36 of 36 sites
SCF iter   1: F=-80334.958046 eV  dr2=1.46e1  M=0.000 μB ∫|m|=4.727 μB
SCF iter   2: F=-80337.837314 eV  dr2=6.80e0  M=0.000 μB ∫|m|=3.792 μB
SCF iter  10: F=-80340.281976 eV  dr2=1.67e-5  M=0.000 μB ∫|m|=0.077 μB
SCF iter  18: F=-80340.282281 eV  dr2=1.10e-11  M=0.000 μB ∫|m|=0.000 μB
SCF converged after 18 iterations
Magnetization: 0.0000 μB (126.0000 up, 126.0000 down)
Absolute magnetization: 0.0001 μB (∫|ρ↑−ρ↓|, with the PAW one-centre terms)
E sigma→0 (E₀):  -80340.282281 eV

Our DFT code, spin-polarised r²SCAN, polymorph S7, seeded moments: opposed 2 (some lines and columns)
Crystal: 36 atoms, lattice volume = 1283.354 Å³
Starting moments: Σ|m| = 36 μB on 36 of 36 sites
SCF iter   1: F=-80335.082607 eV  dr2=1.47e1  M=0.000 μB ∫|m|=3.733 μB
SCF iter   2: F=-80337.981376 eV  dr2=6.80e0  M=0.000 μB ∫|m|=2.935 μB
SCF iter  10: F=-80340.282097 eV  dr2=4.45e-6  M=0.000 μB ∫|m|=0.047 μB
SCF iter  18: F=-80340.282281 eV  dr2=9.06e-12  M=0.000 μB ∫|m|=0.000 μB
SCF converged after 18 iterations
Magnetization: 0.0000 μB (126.0000 up, 126.0000 down)
Absolute magnetization: 0.0001 μB (∫|ρ↑−ρ↓|, with the PAW one-centre terms)
E sigma→0 (E₀):  -80340.282281 eV

Our DFT code, spin-polarised r²SCAN, polymorph S8, seeded moments: parallel (some lines and columns)
Crystal: 36 atoms, lattice volume = 1275.272 Å³
Starting moments: Σ|m| = 36 μB on 36 of 36 sites
SCF iter   1: F=-80335.363519 eV  dr2=1.51e1  M=0.000 μB ∫|m|=2.597 μB
SCF iter   2: F=-80338.139032 eV  dr2=6.95e0  M=0.000 μB ∫|m|=1.942 μB
SCF iter   9: F=-80340.173096 eV  dr2=9.79e-6  M=0.000 μB ∫|m|=0.099 μB
SCF iter  17: F=-80340.173465 eV  dr2=1.47e-11  M=0.000 μB ∫|m|=0.000 μB
SCF converged after 17 iterations
Magnetization: 0.0000 μB (126.0000 up, 126.0000 down)
Absolute magnetization: 0.0000 μB (∫|ρ↑−ρ↓|, with the PAW one-centre terms)
E sigma→0 (E₀):  -80340.173465 eV

Our DFT code, spin-polarised r²SCAN, polymorph S8, seeded moments: opposed 1 (some lines and columns)
Crystal: 36 atoms, lattice volume = 1275.272 Å³
Starting moments: Σ|m| = 36 μB on 36 of 36 sites
SCF iter   1: F=-80334.686365 eV  dr2=1.50e1  M=0.000 μB ∫|m|=4.860 μB
SCF iter   2: F=-80337.635644 eV  dr2=7.01e0  M=0.000 μB ∫|m|=3.924 μB
SCF iter  10: F=-80340.173179 eV  dr2=1.79e-5  M=0.000 μB ∫|m|=0.080 μB
SCF iter  18: F=-80340.173465 eV  dr2=2.22e-11  M=0.000 μB ∫|m|=0.000 μB
SCF converged after 18 iterations
Magnetization: 0.0000 μB (126.0000 up, 126.0000 down)
Absolute magnetization: 0.0001 μB (∫|ρ↑−ρ↓|, with the PAW one-centre terms)
E sigma→0 (E₀):  -80340.173465 eV

Our DFT code, spin-polarised r²SCAN, polymorph S8, seeded moments: opposed 2 (some lines and columns)
Crystal: 36 atoms, lattice volume = 1275.272 Å³
Starting moments: Σ|m| = 36 μB on 36 of 36 sites
SCF iter   1: F=-80334.893291 eV  dr2=1.51e1  M=0.000 μB ∫|m|=3.795 μB
SCF iter   2: F=-80337.827441 eV  dr2=7.00e0  M=0.000 μB ∫|m|=3.003 μB
SCF iter  10: F=-80340.173252 eV  dr2=9.56e-6  M=0.000 μB ∫|m|=0.054 μB
SCF iter  18: F=-80340.173465 eV  dr2=1.86e-11  M=0.000 μB ∫|m|=0.000 μB
SCF converged after 18 iterations
Magnetization: 0.0000 μB (126.0000 up, 126.0000 down)
Absolute magnetization: 0.0001 μB (∫|ρ↑−ρ↓|, with the PAW one-centre terms)
E sigma→0 (E₀):  -80340.173465 eV
